# Thermoelectric transport: MnAsTe4F, polymorph S10

The nominal charges in MnAsTe4F are Mn +4, As +5, Te -2 and F -1.

Seebeck coefficient from the bands alone at 300 K, by net doping, for S10 with a gap of 0.12 eV, across which heat excites carriers that cancel in it, in μV/K (VASP, r²SCAN+U without spin–orbit coupling; BoltzTraP2; ± is the largest change with a tenth of the k-points left out)
| State | Carriers | 10¹⁸ per cm³ | 10¹⁹ | 10²⁰ | 10¹⁹, with the rate following the density of states |
| --- | --- | --- | --- | --- | --- |
| S10 | holes | +41 | +206 ± 5 | +99 | +135 |
| S10 | electrons | −155 | −357 ± 3 | −216 | −145 |

Spins
U − J is 1.9 eV on Mn d, as fixed by matching HSE06's moment in this compound. The moments were started parallel, which needn't be the lowest order, and the cell ended with 10.0 μB. That state is kept at every temperature. That parts the two spins' edges by 306 meV for holes and 24 meV for electrons. Once heat disorders the moments both spins would count alike, which can double a band's effective density of states and add up to (k/e) ln 2 to the size of its Seebeck coefficient.

No power factor or zT
Neither is given for holes and electrons, since their scattering wasn't calculated.
